# Inelastic neutron scattering: V2CrGeF20, polymorph F3

The nominal charges in V2CrGeF20 are V +5, Cr +6, Ge +4 and F -1.

Inelastic neutron scattering of polymorph F3: peaks of a powder's coherent one-phonon spectrum at 20 K, from the learned potential's phonons, averaged over Q from 2 to 10 1/Å
Polymorph F3 is an ensemble of orderings, and the values are those of ordering F3-8 (P1, 48 atoms) alone. It stands for 57% of the weight at 300 K, which is its own and that of any other orderings that weren't calculated and are assigned to it. It is periodic, so disorder among the sites isn't included.
A peak is a bin, 1.30 meV wide, that stands over three combined standard errors above the dip between it and any higher one. The search starts after the first bin that lies wholly above 0.1 THz, and at most the ten highest are listed. The spectrum is highest at 1.9 meV, with S = 0.3415 ±0.0062, but that bin doesn't pass this test, so the table omits it.
| Energy (meV) | THz | S (fm² per meV and atom) | Standard error of S over ten batches of directions |
| --- | --- | --- | --- |
| 4.5 | 1.10 | 0.3156 | ±0.0032 |
| 16.2 | 3.92 | 0.0747 | ±0.0011 |
| 20.1 | 4.86 | 0.0920 | ±0.0013 |
| 25.3 | 6.11 | 0.0703 | ±0.0010 |
| 27.9 | 6.74 | 0.0626 | ±0.0005 |
| 34.4 | 8.31 | 0.0540 | ±0.0007 |
| 38.3 | 9.25 | 0.0579 | ±0.0007 |
| 43.4 | 10.50 | 0.0439 | ±0.0002 |
| 48.6 | 11.76 | 0.0396 | ±0.0007 |
| 84.9 | 20.54 | 0.0202 | ±0.0004 |

Limits and warnings
The bars cover the sampling alone. Incoherent scattering, absorption, scattering by several phonons and the modes' widths are left out, as is which Q and E an instrument can reach.
With the force constants interpolated between the supercell's own wave vectors, ordering F3-8 has imaginary modes down to 0.23i THz, which are left out of any sum that meets them. At q = (0, −1/2, −1/2) in the conventional cell's reciprocal axes, interpolation gives 0.17i THz, and a supercell that holds that wave vector gives 0.19i THz. So the potential has a weak instability there, and values that hang on the lowest modes are unsure.
With the force constants interpolated between the supercell's own wave vectors, ordering F3-3 has imaginary modes down to 0.40i THz, which are left out of any sum that meets them. At q = (0, 1/2, 1/2) in the conventional cell's reciprocal axes, interpolation gives 0.39i THz, and a supercell that holds that wave vector gives 0.23i THz. So the potential has a weak instability there, and values that hang on the lowest modes are unsure.
With the force constants interpolated between the supercell's own wave vectors, ordering F3-1 has imaginary modes down to 0.42i THz, which are left out of any sum that meets them. At q = (0, 1/2, 1/2) in the conventional cell's reciprocal axes, interpolation gives 0.42i THz, and a supercell that holds that wave vector gives 0.24i THz. So the potential has a weak instability there, and values that hang on the lowest modes are unsure.
In ordering F3-8 51% of the rms force at 300 K isn't harmonic, so its values at that temperature and above are rough.
In ordering F3-3 48% of the rms force at 300 K isn't harmonic, so its values at that temperature and above are rough.
In ordering F3-1 60% of the rms force at 300 K isn't harmonic, so its values at that temperature and above are rough.
No separate long-range electric term is added to the phonons, so the splitting of longitudinal from transverse optical modes is missing at Γ and rough near it.
The potential has no spins, and magnetic scattering is left out.

Wall time and hardware
The phonons, the pair distributions and the neutron spectra together, in the learned potential, for ordering F3-8 (48 atoms in the cell): 77 s on one H100 and 20 CPU cores, both shared with up to five other calculations.
The phonons, the pair distributions and the neutron spectra together, in the learned potential, for ordering F3-3 (48 atoms in the cell): 84 s on one H100 and 20 CPU cores, both shared with up to five other calculations.
The phonons, the pair distributions and the neutron spectra together, in the learned potential, for ordering F3-1 (48 atoms in the cell): 94 s on one H100 and 20 CPU cores, both shared with up to five other calculations.
